# Thermoelectric transport: Cs3K4Hg9Au2Cl27, polymorph S5

The nominal charges in Cs3K4Hg9Au2Cl27 are Cs +1, K +1, Hg +2, Au +1 and Cl -1.

Seebeck coefficient from the bands alone at 300 K, by net doping, for S5 with a gap of 4.91 eV, in μV/K (VASP, r²SCAN without spin–orbit coupling; BoltzTraP2; ± is the largest change with a tenth of the k-points left out)
| State | Carriers | 10¹⁸ per cm³ | 10¹⁹ | 10²⁰ | 10¹⁹, with the rate following the density of states |
| --- | --- | --- | --- | --- | --- |
| S5 | holes (too heavy for band transport) | +644 | +445 ± 3 | +245 | +422 |
| S5 | electrons | −443 | −249 ± 1 | −84 | −200 |

No power factor or zT
Neither is given for holes and electrons, since their scattering wasn't calculated.
